# A shear to the peak of the stress for F1-1: SrLi2ThO4

Its self-consistent runs, the preliminary ones and those for corrections included. Energies and band edges depend on the cutoff and k-points, and different programs and functionals share no zero. A gap that is reported also takes in k-points off these meshes
| Program | Functional | Cutoff (eV) | Cell | Å³/atom | k-points | Energy (eV) | Band edges on its mesh (eV) | Pressure (GPa) | Largest force (eV/Å) |
| --- | --- | --- | --- | --- | --- | --- | --- | --- | --- |
| Our DFT code | r2scan+rvv10 | 500 | Li4Sr2Th2O8 | 12.834 | 26 | −38983.81767 | 8.1947 12.7550 | 0.002 | 0.0059 |
| Our DFT code | r2scan+rvv10 | 500 | Li4Sr2Th2O8 | 12.834 | 101 | −38983.81769 | 8.1948 12.7550 | 0.002 | 0.0059 |
| Our DFT code | r2scan+rvv10 | 500 | Li4Sr2Th2O8 | 12.834 | 46 | −38983.81303 | 8.1964 12.7592 | −0.164 | 0.0012 |
| Our DFT code | r2scan+rvv10 | 500 | Li4Sr2Th2O8 | 12.963 | 46 | −38983.79949 | 8.0738 12.5798 | −1.068 | 0.0019 |
| Our DFT code | r2scan+rvv10 | 500 | Li4Sr2Th2O8 | 12.963 | 46 | −38983.79694 | 8.0665 12.5978 | −1.290 | 0.0011 |
| Our DFT code | r2scan+rvv10 | 500 | Li4Sr2Th2O8 | 12.963 | 46 | −38983.79900 | 8.0892 12.6090 | −1.286 | 0.0020 |
| Our DFT code | r2scan+rvv10 | 500 | Li4Sr2Th2O8 | 12.834 | 46 | −38983.81079 | 8.2090 12.7595 | −0.191 | 0.0014 |
| Our DFT code | r2scan+rvv10 | 500 | Li4Sr2Th2O8 | 12.834 | 46 | −38983.80746 | 8.2069 12.7640 | −0.072 | 0.0010 |
| Our DFT code | r2scan+rvv10 | 500 | Li4Sr2Th2O8 | 12.807 | 46 | −38983.81375 | 8.2247 12.7983 | 0.006 | 0.0021 |
| Our DFT code | r2scan+rvv10 | 500 | Li4Sr2Th2O8 | 12.807 | 46 | −38983.81375 | 8.2237 12.7971 | −0.003 | 0.0020 |
| Our DFT code | r2scan+rvv10 | 500 | Li4Sr2Th2O8 | 12.726 | 46 | −38983.75445 | 8.3129 12.9275 | 0.066 | 0.0020 |
| Our DFT code | r2scan+rvv10 | 500 | Li4Sr2Th2O8 | 12.733 | 46 | −38983.75472 | 8.3119 12.9211 | 0.022 | 0.0017 |
| Our DFT code | r2scan+rvv10 | 500 | Li4Sr2Th2O8 | 12.735 | 46 | −38983.75473 | 8.3097 12.9182 | −0.000 | 0.0020 |
| Our DFT code | r2scan+rvv10 | 500 | Li4Sr2Th2O8 | 12.637 | 46 | −38983.57305 | 8.3503 13.0204 | 0.773 | 0.0010 |
| Our DFT code | r2scan+rvv10 | 500 | Li4Sr2Th2O8 | 12.714 | 46 | −38983.58750 | 8.2420 12.8936 | 0.407 | 0.0012 |
| Our DFT code | r2scan+rvv10 | 500 | Li4Sr2Th2O8 | 12.788 | 46 | −38983.59240 | 8.1452 12.7795 | 0.010 | 0.0015 |
| Our DFT code | r2scan+rvv10 | 500 | Li4Sr2Th2O8 | 12.787 | 46 | −38983.59237 | 8.1476 12.7805 | 0.008 | 0.0020 |
| Our DFT code | r2scan+rvv10 | 500 | Li4Sr2Th2O8 | 12.789 | 46 | −38983.59239 | 8.1465 12.7779 | −0.001 | 0.0012 |
| Our DFT code | r2scan+rvv10 | 500 | Li4Sr2Th2O8 | 12.771 | 46 | −38983.79341 | 8.2667 12.8576 | −0.019 | 0.0014 |
| Our DFT code | r2scan+rvv10 | 500 | Li4Sr2Th2O8 | 12.769 | 46 | −38983.79342 | 8.2676 12.8593 | −0.007 | 0.0010 |
| Our DFT code | r2scan+rvv10 | 500 | Li4Sr2Th2O8 | 12.762 | 46 | −38983.67162 | 8.2813 12.8841 | −0.417 | 0.0021 |
| Our DFT code | r2scan+rvv10 | 500 | Li4Sr2Th2O8 | 12.720 | 46 | −38983.67458 | 8.3335 12.9522 | −0.144 | 0.0017 |
| Our DFT code | r2scan+rvv10 | 500 | Li4Sr2Th2O8 | 12.703 | 46 | −38983.67441 | 8.3528 12.9780 | −0.008 | 0.0012 |
| Our DFT code | r2scan+rvv10 | 500 | Li4Sr2Th2O8 | 12.719 | 46 | −38983.71856 | 8.3321 12.9485 | −0.013 | 0.0009 |
| Our DFT code | r2scan+rvv10 | 500 | Li4Sr2Th2O8 | 12.687 | 46 | −38983.62312 | 8.3703 13.0054 | 0.026 | 0.0011 |
| Our DFT code | r2scan+rvv10 | 500 | Li4Sr2Th2O8 | 12.690 | 46 | −38983.62322 | 8.3672 13.0011 | 0.002 | 0.0013 |
